# The sliding calculation for F3-1: Zn5SbSe4SCl3

Its self-consistent runs, the preliminary ones and those for corrections included. Energies and band edges depend on the cutoff and k-points, and different programs and functionals share no zero
| Program | Functional | Cutoff (eV) | Cell | Å³/atom | k-points | Energy (eV) | Pressure (GPa) | Largest force (eV/Å) |
| --- | --- | --- | --- | --- | --- | --- | --- | --- |
| VASP | r2scan+rvv10 | 600 | Zn5Sb1Se4S1Cl3 | 24.535 | 24 | −162.12370 | 0.084 | 0.0119 |
| VASP | r2scan+rvv10 | 600 | Zn5Sb1Se4S1Cl3 | 24.892 | 28 | −161.93755 | 0.249 | 0.5340 |
| VASP | r2scan+rvv10 | 600 | Zn5Sb1Se4S1Cl3 | 24.803 | 24 | −162.11764 | −0.004 | 0.0688 |
| VASP | r2scan+rvv10 | 600 | Zn5Sb1Se4S1Cl3 | 25.413 | 28 | −161.99554 | 0.053 | 0.2228 |
| VASP | r2scan+rvv10 | 600 | Zn5Sb1Se4S1Cl3 | 25.625 | 28 | −161.99881 | 0.002 | 0.1576 |
| VASP | r2scan+rvv10 | 600 | Zn5Sb1Se4S1Cl3 | 24.838 | 28 | −161.89399 | 0.331 | 0.5241 |
| VASP | r2scan+rvv10 | 600 | Zn5Sb1Se4S1Cl3 | 25.531 | 28 | −161.99564 | 0.028 | 0.1192 |
| VASP | r2scan+rvv10 | 600 | Zn5Sb1Se4S1Cl3 | 24.678 | 28 | −162.05817 | 0.127 | 0.1245 |
| VASP | r2scan+rvv10 | 600 | Zn5Sb1Se4S1Cl3 | 24.908 | 28 | −162.06740 | 0.059 | 0.0833 |
| VASP | r2scan+rvv10 | 600 | Zn5Sb1Se4S1Cl3 | 24.731 | 28 | −161.97271 | 0.218 | 0.4641 |
| VASP | r2scan+rvv10 | 600 | Zn5Sb1Se4S1Cl3 | 25.189 | 28 | −162.01630 | 0.054 | 0.2378 |
| VASP | r2scan+rvv10 | 600 | Zn5Sb1Se4S1Cl3 | 25.385 | 28 | −162.01914 | 0.006 | 0.1813 |
| VASP | r2scan+rvv10 | 600 | Zn5Sb1Se4S1Cl3 | 25.123 | 28 | −161.79852 | 0.403 | 0.7222 |
| VASP | r2scan+rvv10 | 600 | Zn5Sb1Se4S1Cl3 | 25.914 | 28 | −161.94828 | 0.043 | 0.1482 |
| VASP | r2scan+rvv10 | 600 | Zn5Sb1Se4S1Cl3 | 26.151 | 28 | −161.95390 | 0.001 | 0.1429 |
| VASP | r2scan+rvv10 | 600 | Zn5Sb1Se4S1Cl3 | 24.749 | 28 | −161.93849 | 0.278 | 0.3955 |
| VASP | r2scan+rvv10 | 600 | Zn5Sb1Se4S1Cl3 | 25.349 | 28 | −162.01151 | 0.032 | 0.0874 |
| VASP | r2scan+rvv10 | 600 | Zn5Sb1Se4S1Cl3 | 24.749 | 28 | −162.03081 | 0.142 | 0.2346 |
| VASP | r2scan+rvv10 | 600 | Zn5Sb1Se4S1Cl3 | 25.041 | 28 | −162.04650 | 0.064 | 0.1634 |
| VASP | r2scan+rvv10 | 600 | Zn5Sb1Se4S1Cl3 | 25.087 | 28 | −161.74975 | 0.427 | 0.8758 |
| VASP | r2scan+rvv10 | 600 | Zn5Sb1Se4S1Cl3 | 25.951 | 28 | −161.93957 | 0.034 | 0.1832 |
| VASP | r2scan+rvv10 | 600 | Zn5Sb1Se4S1Cl3 | 26.225 | 28 | −161.94671 | −0.002 | 0.1373 |
| VASP | r2scan+rvv10 | 600 | Zn5Sb1Se4S1Cl3 | 24.820 | 28 | −162.00809 | 0.178 | 0.3216 |
| VASP | r2scan+rvv10 | 600 | Zn5Sb1Se4S1Cl3 | 25.180 | 28 | −162.03148 | 0.035 | 0.1608 |
| VASP | r2scan+rvv10 | 600 | Zn5Sb1Se4S1Cl3 | 24.607 | 28 | −162.06420 | 0.140 | 0.2138 |
| VASP | r2scan+rvv10 | 600 | Zn5Sb1Se4S1Cl3 | 24.881 | 28 | −162.07611 | 0.045 | 0.1286 |
| VASP | r2scan+rvv10 | 600 | Zn5Sb1Se4S1Cl3 | 24.785 | 28 | −161.99932 | 0.199 | 0.3569 |
| VASP | r2scan+rvv10 | 600 | Zn5Sb1Se4S1Cl3 | 25.180 | 28 | −162.02910 | 0.071 | 0.1536 |
| VASP | r2scan+rvv10 | 600 | Zn5Sb1Se4S1Cl3 | 24.911 | 25 | −162.07581 | 0.036 | 0.0941 |
| VASP | r2scan+rvv10 | 600 | Zn5Sb1Se4S1Cl3 | 25.235 | 25 | −162.05015 | 0.009 | 0.1420 |
| VASP | r2scan+rvv10 | 600 | Zn5Sb1Se4S1Cl3 | 25.109 | 25 | −162.05180 | 0.036 | 0.1510 |
| VASP | r2scan+rvv10 | 600 | Zn5Sb1Se4S1Cl3 | 24.911 | 28 | −162.06221 | 0.031 | 0.0781 |
| VASP | r2scan+rvv10 | 600 | Zn5Sb1Se4S1Cl3 | 25.504 | 25 | −162.02617 | −0.020 | 0.1517 |
| VASP | r2scan+rvv10 | 600 | Zn5Sb1Se4S1Cl3 | 25.355 | 25 | −162.02829 | 0.013 | 0.1534 |
| VASP | r2scan+rvv10 | 600 | Zn5Sb1Se4S1Cl3 | 26.364 | 24 | −161.94233 | −0.008 | 0.1352 |
